# A search for the first reaction for F1-1: LiInAgAuI6

Its self-consistent runs, the preliminary ones and those for corrections included. Energies and band edges depend on the cutoff and k-points, and different programs and functionals share no zero
| Program | Functional | Cutoff (eV) | Cell | Å³/atom | k-points | Energy (eV) | Pressure (GPa) | Largest force (eV/Å) |
| --- | --- | --- | --- | --- | --- | --- | --- | --- |
| VASP | r2scan+rvv10 (spin) | 500 | Li1I1 | 26.575 | 10 | −31.13830 |  | 0.0000 |
| VASP | r2scan+rvv10 | 600 | Li1I1 | 26.802 | 8 | −31.13117 | −0.007 | 0.0000 |
| VASP | r2scan+rvv10 | 600 | Li1I1 | 26.802 | 20 | −31.14551 | −0.154 | 0.0000 |
| VASP | r2scan+rvv10 (spin) | 500 | I8Au2Ag2 | 36.073 | 9 | −332.59766 |  | 0.1681 |
| VASP | r2scan+rvv10 | 600 | I8Au2Ag2 | 34.163 | 9 | −332.81139 | −0.005 | 0.0077 |
| VASP | r2scan+rvv10 | 600 | I8Au2Ag2 | 34.163 | 29 | −332.81292 | −0.006 | 0.0086 |
| VASP | r2scan+rvv10 | 600 | I8Au2Ag2 | 34.163 | 20 | −332.81371 | −0.009 | 0.0091 |
| VASP | r2scan+rvv10 (spin) | 500 | In1Ag1I4 | 42.815 | 5 | −141.28781 |  | 0.0257 |
| VASP | r2scan+rvv10 | 600 | In1Ag1I4 | 40.975 | 5 | −141.33024 | −0.001 | 0.0044 |
| VASP | r2scan+rvv10 | 600 | In1Ag1I4 | 40.975 | 14 | −141.37982 | −0.116 | 0.0291 |
| VASP | r2scan+rvv10 (spin) | 500 | Li4In4I16 | 40.375 | 4 | −515.31622 |  | 0.0679 |
| VASP | r2scan+rvv10 | 600 | Li4In4I16 | 38.089 | 3 | −515.47320 | 0.016 | 0.0076 |
| VASP | r2scan+rvv10 | 600 | Li4In4I16 | 38.089 | 11 | −515.50469 | −0.021 | 0.0137 |
| VASP | r2scan+rvv10 (spin) | 500 | In16O24 | 13.093 | 4 | −570.43758 |  | 0.0326 |
| VASP | r2scan+rvv10 | 600 | In16O24 | 13.003 | 3 | −570.41631 | 0.024 | 0.0049 |
| VASP | r2scan+rvv10 | 600 | In16O24 | 13.003 | 8 | −570.43192 | −0.224 | 0.0054 |
| VASP | r2scan+rvv10 (spin) | 500 | Ag4I4 | 34.133 | 8 | −174.39023 |  | 0.0677 |
| VASP | r2scan+rvv10 | 600 | Ag4I4 | 32.146 | 4 | −174.52116 | 0.008 | 0.0123 |
| VASP | r2scan+rvv10 | 600 | Ag4I4 | 32.146 | 16 | −174.55678 | −0.095 | 0.0180 |
| VASP | r2scan+rvv10 (spin) | 500 | Li8Ag2I10 | 33.340 | 4 | −336.18604 |  | 0.0665 |
| VASP | r2scan+rvv10 | 600 | Li8Ag2I10 | 32.834 | 4 | −336.28969 | 0.006 | 0.0162 |
| VASP | r2scan+rvv10 | 600 | Li8Ag2I10 | 32.834 | 8 | −336.31798 | −0.052 | 0.0171 |
| VASP | r2scan+rvv10 (spin) | 500 | Li2Au2I8 | 35.010 | 6 | −307.71957 |  | 0.0948 |
| VASP | r2scan+rvv10 | 600 | Li2Au2I8 | 33.463 | 5 | −307.78333 | 0.012 | 0.0073 |
| VASP | r2scan+rvv10 | 600 | Li2Au2I8 | 33.463 | 21 | −307.79130 | −0.071 | 0.0208 |
